# A comparison of methods: Ca2Hf3Se8S24 (part 2 of 2)

The nominal charges in Ca2Hf3Se8S24 are Ca +2, Hf +4, Se +4 and S -2.

VASP's OUTCAR for polymorph S22, relaxed in r2SCAN+rVV10
  FREE ENERGIE OF THE ION-ELECTRON SYSTEM (eV)
  ---------------------------------------------------
  free  energy   TOTEN  =      -489.50770657 eV
  energy  without entropy=     -489.50770657  energy(sigma->0) =     -489.50770657
  in kB      -0.18698    -0.25657    -0.16803    -0.06108    -0.02639     0.15570
  external pressure =       -0.20 kB  Pullay stress =        0.00 kB
 VOLUME and BASIS-vectors are now :
 -----------------------------------------------------------------------------
  energy-cutoff  :      600.00
  volume of cell :      984.33
      direct lattice vectors                 reciprocal lattice vectors
     8.174380750 -0.013702593  0.014242863     0.122283014 -0.032982723 -0.002798801
     2.277399762  8.442759614  0.007897828     0.000257985  0.118407040 -0.034149478
     1.434898835  4.109757089 14.260667518    -0.000122273 -0.000032635  0.070144653
  length of vectors
     8.174404642  8.744529830 14.910254058     0.126683972  0.123233439  0.070144767

VASP's OUTCAR for polymorph S30, relaxed in r2SCAN+D3(BJ)
  FREE ENERGIE OF THE ION-ELECTRON SYSTEM (eV)
  ---------------------------------------------------
  free  energy   TOTEN  =      -501.48380278 eV
  energy  without entropy=     -501.48380278  energy(sigma->0) =     -501.48380278
 Edisp (eV)   -4.85721
  in kB      -0.04584    -0.27097    -0.18731    -0.07292     0.12137     0.00267
  external pressure =       -0.17 kB  Pullay stress =        0.00 kB
 VOLUME and BASIS-vectors are now :
 -----------------------------------------------------------------------------
  energy-cutoff  :      600.00
  volume of cell :      944.49
      direct lattice vectors                 reciprocal lattice vectors
     8.083787830  0.000718520 -0.000500190     0.123707181 -0.034686386 -0.004639283
     2.351401907  8.386299055 -0.001100679    -0.000011934  0.119242625 -0.021571220
     1.229185353  2.520437075 13.931936427     0.000004440  0.000008175  0.071775660
  length of vectors
     8.083787877  8.709713198 14.211345900     0.128561794  0.121178057  0.071775661

VASP's OUTCAR for polymorph S30, relaxed in r2SCAN+D4
  FREE ENERGIE OF THE ION-ELECTRON SYSTEM (eV)
  ---------------------------------------------------
  free  energy   TOTEN  =      -500.49930103 eV
  energy  without entropy=     -500.49930103  energy(sigma->0) =     -500.49930103
  Edisp (eV):   -3.80477
  in kB      -0.18196    -0.36687    -0.31669    -0.05023     0.14138     0.01096
  external pressure =       -0.29 kB  Pullay stress =        0.00 kB
 VOLUME and BASIS-vectors are now :
 -----------------------------------------------------------------------------
  energy-cutoff  :      600.00
  volume of cell :      959.59
      direct lattice vectors                 reciprocal lattice vectors
     8.123950639 -0.001090925 -0.000467368     0.123087927 -0.034509185 -0.004521358
     2.361203841  8.419350312  0.020075459     0.000014706  0.118821677 -0.021720457
     1.234787627  2.565417065 14.034940525     0.000004078 -0.000171111  0.071281665
  length of vectors
     8.123950726  8.744206441 14.320810757     0.127913894  0.120790601  0.071281871

VASP's OUTCAR for polymorph S30, relaxed in r2SCAN+rVV10
  FREE ENERGIE OF THE ION-ELECTRON SYSTEM (eV)
  ---------------------------------------------------
  free  energy   TOTEN  =      -489.53930668 eV
  energy  without entropy=     -489.53930668  energy(sigma->0) =     -489.53930668
  in kB      -0.20113    -0.37422    -0.38372     0.00579     0.03019     0.04597
  external pressure =       -0.32 kB  Pullay stress =        0.00 kB
 VOLUME and BASIS-vectors are now :
 -----------------------------------------------------------------------------
  energy-cutoff  :      600.00
  volume of cell :      943.63
      direct lattice vectors                 reciprocal lattice vectors
     8.082592767  0.019651403 -0.000003808     0.123806302 -0.034396537 -0.004546589
     2.329926111  8.389450307 -0.023864174    -0.000289862  0.119215427 -0.021934799
     1.223422422  2.563831508 13.918233285    -0.000000463  0.000204397  0.071810589
  length of vectors
     8.082616657  8.707008765 14.205182582     0.128576023  0.121216902  0.071810880

VASP's OUTCAR for CaS, relaxed in r2SCAN+D3(BJ)
  FREE ENERGIE OF THE ION-ELECTRON SYSTEM (eV)
  ---------------------------------------------------
  free  energy   TOTEN  =       -25.22324329 eV
  energy  without entropy=      -25.22324329  energy(sigma->0) =      -25.22324329
 Edisp (eV)   -0.32375
  in kB      -0.72480    -0.72480    -0.72480    -0.00000    -0.00000    -0.00000
  external pressure =       -0.72 kB  Pullay stress =        0.00 kB
 VOLUME and BASIS-vectors are now :
 -----------------------------------------------------------------------------
  energy-cutoff  :      600.00
  volume of cell :       45.28
      direct lattice vectors                 reciprocal lattice vectors
    -0.000000000  2.828966850  2.828966850    -0.176742969  0.176742969  0.176742969
     2.828966850  0.000000000  2.828966850     0.176742969 -0.176742969  0.176742969
     2.828966850  2.828966850  0.000000000     0.176742969  0.176742969 -0.176742969
  length of vectors
     4.000763287  4.000763287  4.000763287     0.306127802  0.306127802  0.306127802

VASP's OUTCAR for CaS, relaxed in r2SCAN+D4
  FREE ENERGIE OF THE ION-ELECTRON SYSTEM (eV)
  ---------------------------------------------------
  free  energy   TOTEN  =       -25.06801044 eV
  energy  without entropy=      -25.06801044  energy(sigma->0) =      -25.06801044
  Edisp (eV):   -0.16627
  in kB      -0.64969    -0.64969    -0.64969    -0.00000     0.00000     0.00000
  external pressure =       -0.65 kB  Pullay stress =        0.00 kB
 VOLUME and BASIS-vectors are now :
 -----------------------------------------------------------------------------
  energy-cutoff  :      600.00
  volume of cell :       45.70
      direct lattice vectors                 reciprocal lattice vectors
     0.000000000  2.837657237  2.837657237    -0.176201690  0.176201690  0.176201690
     2.837657237  0.000000000  2.837657237     0.176201690 -0.176201690  0.176201690
     2.837657237  2.837657237  0.000000000     0.176201690  0.176201690 -0.176201690
  length of vectors
     4.013053350  4.013053350  4.013053350     0.305190279  0.305190279  0.305190279

VASP's OUTCAR for CaS, relaxed in r2SCAN+rVV10
  FREE ENERGIE OF THE ION-ELECTRON SYSTEM (eV)
  ---------------------------------------------------
  free  energy   TOTEN  =       -24.49344948 eV
  energy  without entropy=      -24.49344948  energy(sigma->0) =      -24.49344948
  in kB      -0.64755    -0.64755    -0.64755     0.00000    -0.00000     0.00000
  external pressure =       -0.65 kB  Pullay stress =        0.00 kB
 VOLUME and BASIS-vectors are now :
 -----------------------------------------------------------------------------
  energy-cutoff  :      600.00
  volume of cell :       45.60
      direct lattice vectors                 reciprocal lattice vectors
     0.000000000  2.835514452  2.835514452    -0.176334844  0.176334844  0.176334844
     2.835514452  0.000000000  2.835514452     0.176334844 -0.176334844  0.176334844
     2.835514452  2.835514452 -0.000000000     0.176334844  0.176334844 -0.176334844
  length of vectors
     4.010022995  4.010022995  4.010022995     0.305420910  0.305420910  0.305420910

VASP's OUTCAR for HfS3, relaxed in r2SCAN+D3(BJ)
  FREE ENERGIE OF THE ION-ELECTRON SYSTEM (eV)
  ---------------------------------------------------
  free  energy   TOTEN  =      -156.17067102 eV
  energy  without entropy=     -156.17067102  energy(sigma->0) =     -156.17067102
 Edisp (eV)   -1.31662
  in kB      -0.67933    -1.11783     0.54663     0.00000     0.00000    -0.03241
  external pressure =       -0.42 kB  Pullay stress =        0.00 kB
 VOLUME and BASIS-vectors are now :
 -----------------------------------------------------------------------------
  energy-cutoff  :      600.00
  volume of cell :      162.84
      direct lattice vectors                 reciprocal lattice vectors
     0.000000000 -3.593163050 -0.000000000    -0.000000000 -0.278306324  0.000000000
    -5.096829105  0.000000000 -0.005340277    -0.196173775  0.000000000 -0.025428212
     1.152358286 -0.000000000 -8.890223107     0.000117840  0.000000000 -0.112467842
  length of vectors
     3.593163050  5.096831903  8.964596840     0.278306324  0.197814924  0.112467904

VASP's OUTCAR for HfS3, relaxed in r2SCAN+D4
  FREE ENERGIE OF THE ION-ELECTRON SYSTEM (eV)
  ---------------------------------------------------
  free  energy   TOTEN  =      -155.75294147 eV
  energy  without entropy=     -155.75294147  energy(sigma->0) =     -155.75294147
  Edisp (eV):   -0.88483
  in kB      -0.93913    -1.37377     0.21919     0.00000     0.00000     0.01044
  external pressure =       -0.70 kB  Pullay stress =        0.00 kB
 VOLUME and BASIS-vectors are now :
 -----------------------------------------------------------------------------
  energy-cutoff  :      600.00
  volume of cell :      165.10
      direct lattice vectors                 reciprocal lattice vectors
     0.000000000 -3.599431987  0.000000000     0.000000000 -0.277821613  0.000000000
    -5.112974159 -0.000000000 -0.000739063    -0.195577214 -0.000000000 -0.025378924
     1.164058589  0.000000000 -8.970566762     0.000016113  0.000000000 -0.111473586
  length of vectors
     3.599431987  5.112974212  9.045778044     0.277821613  0.197216978  0.111473587

VASP's OUTCAR for HfS3, relaxed in r2SCAN+rVV10
  FREE ENERGIE OF THE ION-ELECTRON SYSTEM (eV)
  ---------------------------------------------------
  free  energy   TOTEN  =      -153.19227295 eV
  energy  without entropy=     -153.19227295  energy(sigma->0) =     -153.19227295
  in kB      -1.11105    -1.74289     0.27143     0.00000     0.00000    -0.05773
  external pressure =       -0.86 kB  Pullay stress =        0.00 kB
 VOLUME and BASIS-vectors are now :
 -----------------------------------------------------------------------------
  energy-cutoff  :      600.00
  volume of cell :      163.41
      direct lattice vectors                 reciprocal lattice vectors
     0.000000000 -3.597204239  0.000000000     0.000000000 -0.277993668  0.000000000
    -5.104915251 -0.000000000 -0.000078237    -0.195889245 -0.000000000 -0.025616098
     1.163645524  0.000000000 -8.898530928     0.000001722  0.000000000 -0.112377875
  length of vectors
     3.597204239  5.104915251  8.974292372     0.277993668  0.197557032  0.112377875

VASP's OUTCAR for S (Fddd), relaxed in r2SCAN+D3(BJ)
  FREE ENERGIE OF THE ION-ELECTRON SYSTEM (eV)
  ---------------------------------------------------
  free  energy   TOTEN  =      -259.44415070 eV
  energy  without entropy=     -259.44415070  energy(sigma->0) =     -259.44415070
 Edisp (eV)   -3.59825
  in kB      -0.49437    -0.26503    -0.81109     0.00000    -0.00000    -0.00000
  external pressure =       -0.52 kB  Pullay stress =        0.00 kB
 VOLUME and BASIS-vectors are now :
 -----------------------------------------------------------------------------
  energy-cutoff  :      600.00
  volume of cell :      813.22
      direct lattice vectors                 reciprocal lattice vectors
     5.207007381  6.342670522  0.000000000     0.096024446  0.078831148 -0.040611843
    -5.207007381  6.342670522  0.000000000    -0.096024446  0.078831148  0.040611843
     5.207007381  0.000000000 12.311679687    -0.000000000 -0.000000000  0.081223686
  length of vectors
     8.206241235  8.206241235 13.367512206     0.130707176  0.130707176  0.081223686

VASP's OUTCAR for S (Fddd), relaxed in r2SCAN+D4
  FREE ENERGIE OF THE ION-ELECTRON SYSTEM (eV)
  ---------------------------------------------------
  free  energy   TOTEN  =      -259.07159784 eV
  energy  without entropy=     -259.07159784  energy(sigma->0) =     -259.07159784
  Edisp (eV):   -3.18820
  in kB      -0.38004    -0.25047    -0.75781     0.00000    -0.00000    -0.00000
  external pressure =       -0.46 kB  Pullay stress =        0.00 kB
 VOLUME and BASIS-vectors are now :
 -----------------------------------------------------------------------------
  energy-cutoff  :      600.00
  volume of cell :      822.75
      direct lattice vectors                 reciprocal lattice vectors
     5.232379981  6.370429173  0.000000000     0.095558809  0.078487648 -0.040513641
    -5.232379981  6.370429173  0.000000000    -0.095558809  0.078487648  0.040513641
     5.232379981  0.000000000 12.341522139    -0.000000000 -0.000000000  0.081027282
  length of vectors
     8.243795735  8.243795735 13.404886012     0.130127445  0.130127445  0.081027282

VASP's OUTCAR for S (Fddd), relaxed in r2SCAN+rVV10
  FREE ENERGIE OF THE ION-ELECTRON SYSTEM (eV)
  ---------------------------------------------------
  free  energy   TOTEN  =      -250.41129692 eV
  energy  without entropy=     -250.41129692  energy(sigma->0) =     -250.41129692
  in kB       0.04669     0.15411     0.42543     0.00000    -0.00000    -0.00000
  external pressure =        0.21 kB  Pullay stress =        0.00 kB
 VOLUME and BASIS-vectors are now :
 -----------------------------------------------------------------------------
  energy-cutoff  :      600.00
  volume of cell :      801.61
      direct lattice vectors                 reciprocal lattice vectors
     5.171580409  6.360318523 -0.000000000     0.096682244  0.078612415 -0.041033457
    -5.171580409  6.360318523 -0.000000000    -0.096682244  0.078612415  0.041033457
     5.171580409 -0.000000000 12.185178444    -0.000000000  0.000000000  0.082066915
  length of vectors
     8.197493253  8.197493253 13.237213364     0.131191131  0.131191131  0.082066915

VASP's OUTCAR for Se, relaxed in r2SCAN+D3(BJ)
  FREE ENERGIE OF THE ION-ELECTRON SYSTEM (eV)
  ---------------------------------------------------
  free  energy   TOTEN  =       -43.38246431 eV
  energy  without entropy=      -43.38246431  energy(sigma->0) =      -43.38246431
 Edisp (eV)   -0.45538
  in kB      -0.08858    -0.08858    -0.46836     0.00000    -0.00000     0.00000
  external pressure =       -0.22 kB  Pullay stress =        0.00 kB
 VOLUME and BASIS-vectors are now :
 -----------------------------------------------------------------------------
  energy-cutoff  :      600.00
  volume of cell :       81.12
      direct lattice vectors                 reciprocal lattice vectors
     4.319803918  0.000000000  0.000000000     0.231491989  0.133651962 -0.000000000
    -2.159901959  3.741059932  0.000000000    -0.000000000  0.267303924  0.000000000
     0.000000000  0.000000000  5.019321144     0.000000000 -0.000000000  0.199230129
  length of vectors
     4.319803918  4.319803918  5.019321144     0.267303924  0.267303924  0.199230129

VASP's OUTCAR for Se, relaxed in r2SCAN+D4
  FREE ENERGIE OF THE ION-ELECTRON SYSTEM (eV)
  ---------------------------------------------------
  free  energy   TOTEN  =       -43.31665921 eV
  energy  without entropy=      -43.31665921  energy(sigma->0) =      -43.31665921
  Edisp (eV):   -0.38346
  in kB      -0.08185    -0.08185    -0.24010     0.00000    -0.00000     0.00000
  external pressure =       -0.13 kB  Pullay stress =        0.00 kB
 VOLUME and BASIS-vectors are now :
 -----------------------------------------------------------------------------
  energy-cutoff  :      600.00
  volume of cell :       82.32
      direct lattice vectors                 reciprocal lattice vectors
     4.355287715  0.000000000  0.000000000     0.229605956  0.132563061 -0.000000000
    -2.177643857  3.771789802  0.000000000    -0.000000000  0.265126121  0.000000000
     0.000000000  0.000000000  5.011173638     0.000000000 -0.000000000  0.199554051
  length of vectors
     4.355287715  4.355287715  5.011173638     0.265126121  0.265126121  0.199554051

VASP's OUTCAR for Se, relaxed in r2SCAN+rVV10
  FREE ENERGIE OF THE ION-ELECTRON SYSTEM (eV)
  ---------------------------------------------------
  free  energy   TOTEN  =       -42.49708866 eV
  energy  without entropy=      -42.49708866  energy(sigma->0) =      -42.49708866
  in kB       0.38743     0.38743     0.37794     0.00000    -0.00000     0.00000
  external pressure =        0.38 kB  Pullay stress =        0.00 kB
 VOLUME and BASIS-vectors are now :
 -----------------------------------------------------------------------------
  energy-cutoff  :      600.00
  volume of cell :       80.79
      direct lattice vectors                 reciprocal lattice vectors
     4.304394007 -0.000000000  0.000000000     0.232320740  0.134130442 -0.000000000
    -2.152197004  3.727714558  0.000000000     0.000000000  0.268260883 -0.000000000
     0.000000000  0.000000000  5.035277398    -0.000000000 -0.000000000  0.198598790
  length of vectors
     4.304394007  4.304394007  5.035277398     0.268260883  0.268260883  0.198598790

VASP's OUTCAR for S (P2/c), relaxed in r2SCAN+D3(BJ)
  FREE ENERGIE OF THE ION-ELECTRON SYSTEM (eV)
  ---------------------------------------------------
  free  energy   TOTEN  =      -259.33507365 eV
  energy  without entropy=     -259.33507365  energy(sigma->0) =     -259.33507365
 Edisp (eV)   -3.56150
  in kB      -0.13569    -0.01099    -0.26537     0.00000     0.00000     0.14120
  external pressure =       -0.14 kB  Pullay stress =        0.00 kB
 VOLUME and BASIS-vectors are now :
 -----------------------------------------------------------------------------
  energy-cutoff  :      600.00
  volume of cell :      821.11
      direct lattice vectors                 reciprocal lattice vectors
    -8.151891184  0.000000000  0.010246764    -0.122605147  0.000000000  0.052326767
    -3.280456414  0.000000000 -7.686330855    -0.000163447  0.000000000 -0.130031329
     0.000000000-13.097627028  0.000000000     0.000000000 -0.076349708  0.000000000
  length of vectors
     8.151897624  8.357097361 13.097627028     0.133304586  0.130031432  0.076349708

VASP's OUTCAR for S (P2/c), relaxed in r2SCAN+D4
  FREE ENERGIE OF THE ION-ELECTRON SYSTEM (eV)
  ---------------------------------------------------
  free  energy   TOTEN  =      -258.97143241 eV
  energy  without entropy=     -258.97143241  energy(sigma->0) =     -258.97143241
  Edisp (eV):   -3.15448
  in kB      -0.07667    -0.04647    -0.15594     0.00000     0.00000     0.11736
  external pressure =       -0.09 kB  Pullay stress =        0.00 kB
 VOLUME and BASIS-vectors are now :
 -----------------------------------------------------------------------------
  energy-cutoff  :      600.00
  volume of cell :      831.42
      direct lattice vectors                 reciprocal lattice vectors
    -8.184414450  0.000000000  0.014444779    -0.122091706  0.000000000  0.051982774
    -3.289630633  0.000000000 -7.726340537    -0.000228257  0.000000000 -0.129330194
     0.000000000-13.138048016  0.000000000     0.000000000 -0.076114808  0.000000000
  length of vectors
     8.184427197  8.397500092 13.138048016     0.132697375  0.129330395  0.076114808

VASP's OUTCAR for S (P2/c), relaxed in r2SCAN+rVV10
  FREE ENERGIE OF THE ION-ELECTRON SYSTEM (eV)
  ---------------------------------------------------
  free  energy   TOTEN  =      -250.28955821 eV
  energy  without entropy=     -250.28955821  energy(sigma->0) =     -250.28955821
  in kB      -0.28786    -0.34494     0.12715     0.00000     0.00000    -0.26725
  external pressure =       -0.17 kB  Pullay stress =        0.00 kB
 VOLUME and BASIS-vectors are now :
 -----------------------------------------------------------------------------
  energy-cutoff  :      600.00
  volume of cell :      814.42
      direct lattice vectors                 reciprocal lattice vectors
    -8.130209189  0.000000000  0.004289089    -0.122970213  0.000000000  0.052794877
    -3.285389893  0.000000000 -7.652354140    -0.000068924 -0.000000000 -0.130649149
     0.000000000-13.087366816  0.000000000    -0.000000000 -0.076409565  0.000000000
  length of vectors
     8.130210320  8.327803470 13.087366816     0.133824409  0.130649167  0.076409565

VASP's OUTCAR for S8 gas, relaxed in r2SCAN+D3(BJ)
  FREE ENERGIE OF THE ION-ELECTRON SYSTEM (eV)
  ---------------------------------------------------
  free  energy   TOTEN  =       -63.84154647 eV
  energy  without entropy=      -63.84154647  energy(sigma->0) =      -63.84154647
 Edisp (eV)   -0.18893
  in kB      -0.01850    -0.01971    -0.01919    -0.00173    -0.00005    -0.00106
  external pressure =       -0.02 kB  Pullay stress =        0.00 kB
 VOLUME and BASIS-vectors are now :
 -----------------------------------------------------------------------------
  energy-cutoff  :      600.00
  volume of cell :     3505.40
      direct lattice vectors                 reciprocal lattice vectors
    14.259930000  0.000000000  0.000000000     0.070126571 -0.000000000 -0.000000000
     0.000000000 15.439530000 -0.000000000     0.000000000  0.064768811 -0.000000000
     0.000000000  0.000000000 15.921580000    -0.000000000  0.000000000  0.062807837
  length of vectors
    14.259930000 15.439530000 15.921580000     0.070126571  0.064768811  0.062807837

VASP's OUTCAR for S8 gas, relaxed in r2SCAN+D4
  FREE ENERGIE OF THE ION-ELECTRON SYSTEM (eV)
  ---------------------------------------------------
  free  energy   TOTEN  =       -63.82436653 eV
  energy  without entropy=      -63.82436653  energy(sigma->0) =      -63.82436653
  Edisp (eV):   -0.17174
  in kB      -0.01836    -0.02018    -0.01969    -0.00194     0.00003    -0.00123
  external pressure =       -0.02 kB  Pullay stress =        0.00 kB
 VOLUME and BASIS-vectors are now :
 -----------------------------------------------------------------------------
  energy-cutoff  :      600.00
  volume of cell :     3505.40
      direct lattice vectors                 reciprocal lattice vectors
    14.259930000  0.000000000  0.000000000     0.070126571 -0.000000000 -0.000000000
     0.000000000 15.439530000 -0.000000000     0.000000000  0.064768811 -0.000000000
     0.000000000  0.000000000 15.921580000    -0.000000000  0.000000000  0.062807837
  length of vectors
    14.259930000 15.439530000 15.921580000     0.070126571  0.064768811  0.062807837

VASP's OUTCAR for S8 gas, relaxed in r2SCAN+rVV10
  FREE ENERGIE OF THE ION-ELECTRON SYSTEM (eV)
  ---------------------------------------------------
  free  energy   TOTEN  =       -61.58554114 eV
  energy  without entropy=      -61.58554114  energy(sigma->0) =      -61.58554114
  in kB      -0.01854    -0.02146    -0.01441    -0.00183    -0.00030     0.00093
  external pressure =       -0.02 kB  Pullay stress =        0.00 kB
 VOLUME and BASIS-vectors are now :
 -----------------------------------------------------------------------------
  energy-cutoff  :      600.00
  volume of cell :     3505.40
      direct lattice vectors                 reciprocal lattice vectors
    14.259930000  0.000000000 -0.000000000     0.070126571 -0.000000000 -0.000000000
     0.000000000 15.439530000  0.000000000    -0.000000000  0.064768811 -0.000000000
     0.000000000  0.000000000 15.921580000     0.000000000 -0.000000000  0.062807837
  length of vectors
    14.259930000 15.439530000 15.921580000     0.070126571  0.064768811  0.062807837

VASP's OUTCAR for Se8 gas, relaxed in r2SCAN+D3(BJ)
  FREE ENERGIE OF THE ION-ELECTRON SYSTEM (eV)
  ---------------------------------------------------
  free  energy   TOTEN  =      -114.18268153 eV
  energy  without entropy=     -114.18268153  energy(sigma->0) =     -114.18268153
 Edisp (eV)   -0.20910
  in kB      -0.01180    -0.01720    -0.00439    -0.00394    -0.00560     0.00324
  external pressure =       -0.01 kB  Pullay stress =        0.00 kB
 VOLUME and BASIS-vectors are now :
 -----------------------------------------------------------------------------
  energy-cutoff  :      600.00
  volume of cell :     3798.76
      direct lattice vectors                 reciprocal lattice vectors
    14.193250000  0.000000000  0.000000000     0.070456027 -0.000000000 -0.000000000
     0.000000000 16.204060000 -0.000000000    -0.000000000  0.061712929  0.000000000
     0.000000000 -0.000000000 16.517210000    -0.000000000  0.000000000  0.060542913
  length of vectors
    14.193250000 16.204060000 16.517210000     0.070456027  0.061712929  0.060542913

VASP's OUTCAR for Se8 gas, relaxed in r2SCAN+D4
  FREE ENERGIE OF THE ION-ELECTRON SYSTEM (eV)
  ---------------------------------------------------
  free  energy   TOTEN  =      -114.15676186 eV
  energy  without entropy=     -114.15676186  energy(sigma->0) =     -114.15676186
  Edisp (eV):   -0.18314
  in kB      -0.01097    -0.01781    -0.00491    -0.00397    -0.00562     0.00295
  external pressure =       -0.01 kB  Pullay stress =        0.00 kB
 VOLUME and BASIS-vectors are now :
 -----------------------------------------------------------------------------
  energy-cutoff  :      600.00
  volume of cell :     3798.76
      direct lattice vectors                 reciprocal lattice vectors
    14.193250000  0.000000000  0.000000000     0.070456027 -0.000000000 -0.000000000
     0.000000000 16.204060000 -0.000000000    -0.000000000  0.061712929  0.000000000
     0.000000000 -0.000000000 16.517210000    -0.000000000  0.000000000  0.060542913
  length of vectors
    14.193250000 16.204060000 16.517210000     0.070456027  0.061712929  0.060542913

VASP's OUTCAR for Se8 gas, relaxed in r2SCAN+rVV10
  FREE ENERGIE OF THE ION-ELECTRON SYSTEM (eV)
  ---------------------------------------------------
  free  energy   TOTEN  =      -111.83415828 eV
  energy  without entropy=     -111.83415828  energy(sigma->0) =     -111.83415828
  in kB      -0.00193    -0.02418    -0.02691    -0.00201     0.00183    -0.01036
  external pressure =       -0.02 kB  Pullay stress =        0.00 kB
 VOLUME and BASIS-vectors are now :
 -----------------------------------------------------------------------------
  energy-cutoff  :      600.00
  volume of cell :     3798.76
      direct lattice vectors                 reciprocal lattice vectors
    14.193250000  0.000000000  0.000000000     0.070456027 -0.000000000 -0.000000000
     0.000000000 16.204060000 -0.000000000    -0.000000000  0.061712929  0.000000000
     0.000000000 -0.000000000 16.517210000    -0.000000000  0.000000000  0.060542913
  length of vectors
    14.193250000 16.204060000 16.517210000     0.070456027  0.061712929  0.060542913
